# A pull to the peak of the stress for S99: Fr3Pd5

Its self-consistent runs, the preliminary ones and those for corrections included. Energies and band edges depend on the cutoff and k-points, and different programs and functionals share no zero
| Program | Functional | Cutoff (eV) | Cell | Å³/atom | k-points | Energy (eV) | Pressure (GPa) | Largest force (eV/Å) |
| --- | --- | --- | --- | --- | --- | --- | --- | --- |
| Our DFT code | r2scan+rvv10 | 500 | Fr6Pd10 | 34.021 | 24 | −158165.18521 | 0.003 | 0.0043 |
| Our DFT code | r2scan+rvv10 | 500 | Fr6Pd10 | 34.021 | 50 | −158165.16929 | 0.024 | 0.0125 |
| Our DFT code | r2scan+rvv10 | 500 | Fr6Pd10 | 34.170 | 39 | −158165.17711 | −0.232 | 0.0016 |
| Our DFT code | r2scan+rvv10 | 500 | Fr6Pd10 | 34.629 | 39 | −158165.16468 | −0.618 | 0.0020 |
| Our DFT code | r2scan+rvv10 | 500 | Fr6Pd10 | 34.326 | 39 | −158165.17461 | −0.078 | 0.0005 |
| Our DFT code | r2scan+rvv10 | 500 | Fr6Pd10 | 34.168 | 39 | −158165.17653 | −0.236 | 0.0003 |
| Our DFT code | r2scan+rvv10 | 500 | Fr6Pd10 | 34.502 | 39 | −158165.17799 | −0.261 | 0.0007 |
| Our DFT code | r2scan+rvv10 | 500 | Fr6Pd10 | 35.952 | 39 | −158164.97799 | −1.018 | 0.0020 |
| Our DFT code | r2scan+rvv10 | 500 | Fr6Pd10 | 35.154 | 39 | −158164.98641 | −0.960 | 0.0016 |
| Our DFT code | r2scan+rvv10 | 500 | Fr6Pd10 | 34.848 | 39 | −158164.98722 | −0.935 | 0.0006 |
| Our DFT code | r2scan+rvv10 | 500 | Fr6Pd10 | 35.255 | 39 | −158164.48975 | −1.654 | 0.0018 |
| Our DFT code | r2scan+rvv10 | 500 | Fr6Pd10 | 35.008 | 39 | −158164.49506 | −1.487 | 0.0003 |
| Our DFT code | r2scan+rvv10 | 500 | Fr6Pd10 | 34.973 | 39 | −158164.49519 | −1.431 | 0.0008 |
| Our DFT code | r2scan+rvv10 | 500 | Fr6Pd10 | 35.024 | 39 | −158163.93155 | −1.759 | 0.0040 |
| Our DFT code | r2scan+rvv10 | 500 | Fr6Pd10 | 34.622 | 39 | −158163.93777 | −1.537 | 0.0056 |
| Our DFT code | r2scan+rvv10 | 500 | Fr6Pd10 | 34.182 | 39 | −158163.36038 | −1.572 | 0.0030 |
| Our DFT code | r2scan+rvv10 | 500 | Fr6Pd10 | 34.286 | 39 | −158163.35854 | −1.643 | 0.0065 |
| Our DFT code | r2scan+rvv10 | 500 | Fr6Pd10 | 33.874 | 39 | −158162.80724 | −1.648 | 0.0083 |
| Our DFT code | r2scan+rvv10 | 500 | Fr6Pd10 | 33.797 | 39 | −158162.81294 | −1.580 | 0.0083 |
| Our DFT code | r2scan+rvv10 | 500 | Fr6Pd10 | 33.666 | 39 | −158162.81295 | −1.543 | 0.0083 |
| Our DFT code | r2scan+rvv10 | 500 | Fr6Pd10 | 34.463 | 39 | −158163.65144 | −1.588 | 0.0067 |
| Our DFT code | r2scan+rvv10 | 500 | Fr6Pd10 | 33.986 | 39 | −158163.07548 | −1.597 | 0.0049 |
